# A shear to the peak of the stress for S1: RbYbAu3

Its self-consistent runs, the preliminary ones and those for corrections included. Energies and band edges depend on the cutoff and k-points, and different programs and functionals share no zero
| Program | Functional | Cutoff (eV) | Cell | Å³/atom | k-points | Energy (eV) | Pressure (GPa) | Largest force (eV/Å) |
| --- | --- | --- | --- | --- | --- | --- | --- | --- |
| Our DFT code | r2scan+rvv10 | 500 | Rb2Yb2Au6 | 25.342 | 36 | −113127.60247 | −0.014 | 0.0093 |
| Our DFT code | r2scan+rvv10 | 500 | Rb2Yb2Au6 | 25.342 | 80 | −113127.60184 | −0.007 | 0.0286 |
| Our DFT code | r2scan+rvv10 | 500 | Rb2Yb2Au6 | 25.342 | 86 | −113127.59894 | 0.000 | 0.0016 |
| Our DFT code | r2scan+rvv10 | 500 | Rb2Yb2Au6 | 25.596 | 86 | −113127.59105 | −0.644 | 0.0004 |
| Our DFT code | r2scan+rvv10 | 500 | Rb2Yb2Au6 | 25.596 | 86 | −113127.59487 | −0.391 | 0.0007 |
| Our DFT code | r2scan+rvv10 | 500 | Rb2Yb2Au6 | 25.596 | 86 | −113127.58972 | −0.631 | 0.0007 |
| Our DFT code | r2scan+rvv10 | 500 | Rb2Yb2Au6 | 25.354 | 86 | −113127.59904 | −0.002 | 0.0009 |
| Our DFT code | r2scan+rvv10 | 500 | Rb2Yb2Au6 | 25.352 | 86 | −113127.59905 | −0.000 | 0.0011 |
| Our DFT code | r2scan+rvv10 | 500 | Rb2Yb2Au6 | 25.381 | 86 | −113127.54303 | 0.069 | 0.0001 |
| Our DFT code | r2scan+rvv10 | 500 | Rb2Yb2Au6 | 25.406 | 86 | −113127.54469 | −0.001 | 0.0003 |
| Our DFT code | r2scan+rvv10 | 500 | Rb2Yb2Au6 | 25.395 | 86 | −113127.54480 | −0.003 | 0.0005 |
| Our DFT code | r2scan+rvv10 | 500 | Rb2Yb2Au6 | 25.452 | 86 | −113127.37641 | 0.117 | 0.0003 |
| Our DFT code | r2scan+rvv10 | 500 | Rb2Yb2Au6 | 25.513 | 86 | −113127.37611 | 0.007 | 0.0010 |
| Our DFT code | r2scan+rvv10 | 500 | Rb2Yb2Au6 | 25.514 | 86 | −113127.37639 | −0.001 | 0.0004 |
| Our DFT code | r2scan+rvv10 | 500 | Rb2Yb2Au6 | 25.630 | 86 | −113127.11875 | 0.141 | 0.0015 |
| Our DFT code | r2scan+rvv10 | 500 | Rb2Yb2Au6 | 25.695 | 86 | −113127.11892 | 0.006 | 0.0019 |
| Our DFT code | r2scan+rvv10 | 500 | Rb2Yb2Au6 | 25.873 | 86 | −113126.80138 | 0.175 | 0.0048 |
| Our DFT code | r2scan+rvv10 | 500 | Rb2Yb2Au6 | 25.939 | 86 | −113126.80393 | −0.000 | 0.0049 |
| Our DFT code | r2scan+rvv10 | 500 | Rb2Yb2Au6 | 26.181 | 86 | −113126.46278 | 0.151 | 0.0078 |
| Our DFT code | r2scan+rvv10 | 500 | Rb2Yb2Au6 | 26.225 | 86 | −113126.46775 | −0.004 | 0.0032 |
| Our DFT code | r2scan+rvv10 | 500 | Rb2Yb2Au6 | 26.506 | 86 | −113126.13542 | 0.074 | 0.0024 |
| Our DFT code | r2scan+rvv10 | 500 | Rb2Yb2Au6 | 26.521 | 86 | −113126.13893 | −0.005 | 0.0089 |
| Our DFT code | r2scan+rvv10 | 500 | Rb2Yb2Au6 | 26.373 | 86 | −113126.30108 | −0.003 | 0.0013 |
